# Phonons of BaSeO3 in DFT: Ba5Eu2Se4O16

Calculated with VASP (r²SCAN+rVV10) and phonopy.

## The displacements

| Run | Atom | Displacement (Å) | Energy above the undisplaced cell (meV) | Restoring force over displacement (eV/Å²) | Electronic steps |
| --- | --- | --- | --- | --- | --- |
| 1 | O 1 | 0.0000 0.0103 0.0172 | 2.74 | 12.015 | 10 |
| 2 | O 1 | 0.0000 −0.0103 0.0172 | 1.43 | 7.563 | 10 |
| 3 | O 1 | 0.0200 0.0000 0.0000 | 2.74 | 13.452 | 10 |
| 4 | O 9 | 0.0000 0.0103 0.0172 | 4.59 | 20.787 | 10 |
| 5 | O 9 | 0.0200 0.0000 0.0000 | 1.47 | 5.458 | 10 |
| 6 | Se 49 | 0.0000 0.0103 0.0172 | 7.42 | 37.361 | 10 |
| 7 | Se 49 | 0.0200 0.0000 0.0000 | 7.02 | 37.935 | 10 |
| 8 | Ba 65 | 0.0000 0.0103 0.0172 | 1.22 | 5.989 | 10 |
| 9 | Ba 65 | 0.0200 0.0000 0.0000 | 1.24 | 5.773 | 10 |
| 10 | O 1 | 0.0000 −0.0103 −0.0172 | 2.36 | 12.111 | 10 |
| 11 | O 1 | 0.0000 0.0103 −0.0172 | 1.92 | 7.786 | 10 |
| 12 | O 1 | −0.0200 0.0000 0.0000 | 3.02 | 13.939 | 10 |
| 13 | O 9 | 0.0000 −0.0103 −0.0172 | 4.40 | 22.782 | 10 |
| 14 | O 9 | −0.0200 0.0000 0.0000 | 0.88 | 5.677 | 10 |
| 15 | Se 49 | 0.0000 −0.0103 −0.0172 | 7.45 | 35.593 | 10 |
| 16 | Se 49 | −0.0200 0.0000 0.0000 | 7.95 | 36.337 | 10 |
| 17 | Ba 65 | 0.0000 −0.0103 −0.0172 | 1.46 | 6.006 | 10 |
| 18 | Ba 65 | −0.0200 0.0000 0.0000 | 1.21 | 5.813 | 10 |

## The run that the report quotes

```
DAV:   4    -0.111045413313E+04   -0.74050E-05   -0.50705E-02  1080   0.549E-01    0.456E-01
DAV:   5    -0.111045128276E+04    0.28504E-02   -0.11651E-02  1192   0.397E-01    0.186E-01
DAV:   6    -0.111045148336E+04   -0.20060E-03   -0.19618E-03  1120   0.118E-01    0.489E-02
DAV:   7    -0.111045157215E+04   -0.88793E-04   -0.28503E-04  1224   0.518E-02    0.271E-02
DAV:   8    -0.111045156899E+04    0.31596E-05   -0.28278E-05   952   0.192E-02    0.154E-02
DAV:   9    -0.111045156653E+04    0.24681E-05   -0.32047E-05   960   0.150E-02    0.551E-03
DAV:  10    -0.111045156814E+04   -0.16177E-05   -0.21268E-06   536   0.837E-03
   1 F= -.11104516E+04 E0= -.11104516E+04  d E =-.457481E-30
```

```
  FREE ENERGIE OF THE ION-ELECTRON SYSTEM (eV)
  ---------------------------------------------------
  free  energy   TOTEN  =     -1110.45156814 eV

  energy  without entropy=    -1110.45156814  energy(sigma->0) =    -1110.45156814
 POSITION                                       TOTAL-FORCE (eV/Angst)
 -----------------------------------------------------------------------------------
      2.09702      2.72572      7.22723         0.002808     -0.020411      0.000697
      2.09702     -2.89938     11.91587         0.004854     -0.020312      0.001117
      2.09702     -2.89938      7.22723         0.004537     -0.020277      0.000659
      2.09702      2.72572     11.91587         0.003068     -0.020536      0.000858
      2.09702      0.08683      7.22723         0.002808      0.020411      0.000697
      2.09702      0.08683      2.53859         0.004854      0.020312      0.001117
      2.09702      0.08683     16.60452         0.004537      0.020277      0.000659
      2.09702      0.08683     11.91587         0.003068      0.020536      0.000858
      7.27700      1.40628      6.37098        -0.007248      0.000000     -0.019358
      7.27700     -4.21883     11.05963        -0.012961      0.000000     -0.014553
      7.27700      1.40628     15.74827        -0.012413      0.000000     -0.007756
      7.27700      1.40628     11.05963         0.072720      0.000000     -0.027829
      0.77928      1.40628      5.35062        -0.017349      0.000000      0.011517
      0.77928     -4.21883     10.03926        -0.017098      0.000000      0.011452
      0.77928      1.40628     14.72791        -0.016844      0.000000      0.011512
      0.77928      1.40628     10.03926        -0.020292      0.000000      0.008831
     10.89841      2.89938      6.83869        -0.010845      0.016264      0.001959
     10.89841     -2.72572     11.52734        -0.006434      0.020705     -0.001187
     10.89841     -2.72572      6.83869        -0.006846      0.021376     -0.000460
     10.89841      2.89938     11.52734        -0.009586      0.016194     -0.003961
      8.59474      0.08683      9.18301         0.316037     -0.212401     -0.002795
      8.59474      0.08683      4.49437         0.009471      0.016961     -0.001729
      8.59474      0.08683     18.56030         0.009964      0.015390     -0.001810
      8.59474      0.08683     13.87166         0.009739      0.016385      0.002907
     12.21615      4.21883      8.71530         0.013412     -0.001544     -0.012766
     12.21615     -1.40628     13.40395         0.014191      0.000345     -0.013341
     12.21615     -1.40628      8.71530         0.013412      0.001544     -0.012766
     12.21615     -1.40628      4.02666         0.014191     -0.000345     -0.013341
      8.59474      2.72572      9.18301         0.316037      0.212401     -0.002795
      8.59474     -2.89938     13.87166         0.009471     -0.016961     -0.001729
      8.59474     -2.89938      9.18301         0.009964     -0.015390     -0.001810
      8.59474      2.72572     13.87166         0.009739     -0.016385      0.002907
      5.71843      4.21883      7.69494         0.018440      0.003546      0.008578
      5.71843     -1.40628     12.38358         0.016666     -0.002063      0.014061
      5.71843     -1.40628      7.69494         0.018440     -0.003546      0.008578
      5.71843     -1.40628      3.00630         0.016666      0.002063      0.014061
     10.89841     -0.08683     16.21598        -0.006846     -0.021376     -0.000460
     10.89841     -0.08683     11.52734        -0.009586     -0.016194     -0.003961
     10.89841     -0.08683      6.83869        -0.010845     -0.016264      0.001959
     10.89841     -0.08683      2.15005        -0.006434     -0.020705     -0.001187
      4.40069      2.89938      4.88291        -0.007134      0.020225      0.000308
      4.40069     -2.72572      9.57155        -0.008676      0.016041      0.000903
      4.40069     -2.72572      4.88291        -0.006987      0.020759      0.001935
      4.40069      2.89938      9.57155        -0.008631      0.028785      0.000220
      4.40069     -0.08683     14.26020        -0.006987     -0.020759      0.001935
      4.40069     -0.08683      9.57155        -0.008631     -0.028785      0.000220
      4.40069     -0.08683      4.88291        -0.007134     -0.020225      0.000308
      4.40069     -0.08683      0.19427        -0.008676     -0.016041      0.000903
      7.55589      1.40628      9.37418        -0.731279      0.000000      0.033222
      7.53589      1.40628      4.68554         0.022192      0.000000      0.007890
      7.53589     -4.21883      9.37418         0.019925      0.000000      0.009003
      7.53589      1.40628     14.06282         0.022202      0.000000     -0.002901
     11.95725     -1.40628     16.40714        -0.024857      0.003293      0.007439
     11.95725     -1.40628     11.71850        -0.024834     -0.002987      0.008311
     11.95725     -1.40628      7.02986        -0.024857     -0.003293      0.007439
     11.95725      4.21883     11.71850        -0.024834      0.002987      0.008311
      1.03818      1.40628      7.03607         0.031504      0.000000     -0.006241
      1.03818      1.40628      2.34742         0.029406      0.000000     -0.006347
      1.03818     -4.21883      7.03607         0.029754      0.000000     -0.006293
      1.03818      1.40628     11.72471         0.031066      0.000000     -0.003786
      5.45954     -1.40628     14.06903        -0.027760      0.000371     -0.007988
      5.45954     -1.40628      9.38039        -0.027716      0.018637     -0.004007
      5.45954     -1.40628      4.69175        -0.027760     -0.000371     -0.007988
      5.45954      4.21883      9.38039        -0.027716     -0.018637     -0.004007
     11.09827      1.40628      9.20363         0.045151      0.000000      0.007349
     11.09827      1.40628      4.51499         0.000096      0.000000      0.005108
     11.09827     -4.21883      9.20363         0.001058      0.000000      0.007523
     11.09827      1.40628     13.89227        -0.001294      0.000000      0.007239
      4.60055      1.40628      7.20662         0.016689      0.000000      0.009257
      4.60055      1.40628      2.51797        -0.000235      0.000000     -0.007765
      4.60055     -4.21883      7.20662         0.000392      0.000000     -0.005881
      4.60055      1.40628     11.89526         0.017301      0.000000     -0.022381
      1.89716     -1.40628     14.23958         0.003256      0.000059     -0.007043
      1.89716     -1.40628      9.55094         0.005795      0.000469     -0.006716
      1.89716     -1.40628      4.86230         0.003256     -0.000059     -0.007043
      1.89716      4.21883      9.55094         0.005795     -0.000469     -0.006716
      8.39488     -1.40628     16.23659        -0.005746      0.008362     -0.005248
      8.39488     -1.40628     11.54795        -0.007408     -0.002795      0.019693
      8.39488     -1.40628      6.85931        -0.005746     -0.008362     -0.005248
      8.39488      4.21883     11.54795        -0.007408      0.002795      0.019693
 -----------------------------------------------------------------------------------
    total drift:                                0.000053     -0.000000      0.000112
```

## Frequencies at the wave vectors that the supercell holds, in THz

(0.250, 0.500, 0.000): 1.76 1.76 2.09 2.09 2.23 2.23 2.41 2.41 2.70 2.70 2.91 2.91 3.25 3.25 3.39 3.39 3.57 3.57 3.67 3.67 3.97 3.97 4.10 4.10 5.18 5.18 5.30 5.30 5.74 5.74 5.88 5.88 6.16 6.16 6.30 6.30 11.15 11.15 11.21 11.21 11.62 11.62 11.80 11.80 13.10 13.10 13.24 13.24 22.03 22.03 22.11 22.11 23.01 23.01 23.23 23.23 24.13 24.13 24.18 24.18

(0.500, 0.000, 0.000): 2.15 2.15 2.24 2.24 2.30 2.30 2.43 2.43 2.48 2.48 2.92 2.92 3.06 3.06 3.58 3.58 3.94 3.94 4.01 4.01 4.08 4.08 4.36 4.36 4.52 4.52 4.58 4.58 5.30 5.30 5.52 5.52 5.64 5.64 6.34 6.34 10.80 10.80 10.97 10.97 11.78 11.78 12.00 12.00 13.48 13.48 13.68 13.68 21.91 21.91 22.01 22.01 22.30 22.30 23.17 23.17 24.25 24.25 24.39 24.39

Further known sources of error: the phonons' missing dipole–dipole term.
